# Band alignment by G₀W₀ for S1: Ba2AuF7

Its self-consistent runs, the preliminary ones and those for corrections included. Energies and band edges depend on the cutoff and k-points, and different programs and functionals share no zero. A gap that is reported also takes in k-points off these meshes
| Program | Functional | Cutoff (eV) | Cell | Å³/atom | k-points | Energy (eV) | Band edges on its mesh (eV) | Pressure (GPa) | Largest force (eV/Å) |
| --- | --- | --- | --- | --- | --- | --- | --- | --- | --- |
| Our DFT code | r2scan+rvv10 | 500 | Ba4Au2F14 | 16.204 | 13 | −61521.89259 | 4.6826 6.9388 | −0.173 | 0.0650 |
| Our DFT code | r2scan+rvv10 | 500 | Ba4Au2F14 | 16.204 | 39 | −61521.89260 | 4.6866 6.9314 | −0.173 | 0.0650 |
| Our DFT code | r2scan+rvv10 | 500 | Ba4Au2F14 | 16.204 | 13 | −61521.89259 | 4.6826 6.9388 |  |  |
| Our DFT code | r2scan+rvv10 | 500 | Au4F28Ba8 | 30.173 | 4 | −123041.90850 | −1.3563 0.9966 | 0.151 | 0.0204 |
| Our DFT code | r2scan+rvv10 | 500 | Au4F28Ba8 | 30.173 | 9 | −123041.90478 | −1.3522 0.9278 | 0.152 | 0.0203 |
| Our DFT code | r2scan+rvv10 | 500 | Ba4Au2F14 | 16.204 | 26 | −61521.89256 | 4.6867 6.9252 | −0.173 | 0.0650 |
| Our DFT code | r2scan+rvv10 | 500 | F28Ba8Au4 | 37.458 | 4 | −123040.15542 | −2.0464 0.4373 | −0.316 | 0.0069 |
| Our DFT code | r2scan+rvv10 | 500 | F28Ba8Au4 | 37.458 | 6 | −123040.15051 | −2.0461 0.3705 | −0.315 | 0.0070 |
| Our DFT code | r2scan+rvv10 | 500 | Ba4Au2F14 | 16.204 | 22 | −61521.89251 | 4.6850 6.9314 | −0.173 | 0.0650 |
| Our DFT code | r2scan+rvv10 | 500 | F28Ba8Au4 | 34.194 | 4 | −123040.45615 | −1.7204 0.7429 | −0.385 | 0.0101 |
| Our DFT code | r2scan+rvv10 | 500 | F28Ba8Au4 | 34.194 | 7 | −123040.45066 | −1.7199 0.6793 | −0.383 | 0.0102 |
| Our DFT code | r2scan+rvv10 | 500 | Ba4Au2F14 | 16.204 | 24 | −61521.89256 | 4.6868 6.9241 | −0.173 | 0.0650 |
| Our DFT code | r2scan+rvv10 | 500 | Au6F42Ba12 | 25.517 | 4 | −184563.79758 | −0.0653 2.2546 | 0.088 | 0.0966 |
| Our DFT code | r2scan+rvv10 | 500 | Au6F42Ba12 | 25.517 | 9 | −184563.79302 | −0.0608 2.1812 | 0.089 | 0.0965 |
| Our DFT code | r2scan+rvv10 | 500 | Ba4Au2F14 | 16.204 | 9 | −61521.89262 | 4.6851 6.9596 | −0.174 | 0.0650 |
| VASP | r2scan+rvv10 | 600 | Ba4Au2F14 | 16.204 | 13 | −308.89166 |  | 0.029 | 0.0304 |

Further known sources of error: the limited number of empty bands.
